# Inelastic neutron scattering: PtPb3Cl10, polymorph S12

The nominal charges in PtPb3Cl10 are Pt +4, Pb +2 and Cl -1.

Inelastic neutron scattering of polymorph S12: peaks of a powder's coherent one-phonon spectrum at 20 K, from the learned potential's phonons, averaged over Q from 2 to 10 1/Å
A peak is a bin, 0.59 meV wide, that stands over three combined standard errors above the dip between it and any higher one. The search starts after the first bin that lies wholly above 0.1 THz, and at most the ten highest are listed.
| Energy (meV) | THz | S (fm² per meV and atom) | Standard error of S over ten batches of directions |
| --- | --- | --- | --- |
| 2.1 | 0.50 | 0.7957 | ±0.0297 |
| 3.2 | 0.78 | 0.7958 | ±0.0152 |
| 6.2 | 1.50 | 0.7267 | ±0.0116 |
| 10.3 | 2.49 | 0.4045 | ±0.0055 |
| 11.5 | 2.78 | 0.3961 | ±0.0078 |
| 13.3 | 3.21 | 0.3050 | ±0.0085 |
| 15.6 | 3.78 | 0.2668 | ±0.0056 |
| 18.0 | 4.35 | 0.3846 | ±0.0076 |
| 20.3 | 4.92 | 0.4637 | ±0.0049 |
| 23.3 | 5.63 | 0.4287 | ±0.0042 |

Limits and warnings
The bars cover the sampling alone. Incoherent scattering, absorption, scattering by several phonons and the modes' widths are left out, as is which Q and E an instrument can reach.
In S12 58% of the rms force at 600 K isn't harmonic, so its values at that temperature and above are rough.
For Pb in S12 50% of the rms force isn't harmonic at 300 K, so that element's motion is rough from there.
No separate long-range electric term is added to the phonons, so the splitting of longitudinal from transverse optical modes is missing at Γ and rough near it.

Wall time and hardware
The phonons, the pair distributions and the neutron spectra together, in the learned potential, for S12 (28 atoms in the cell): 13 s on one H100 and 20 CPU cores, both shared with up to five other calculations.
